# A search for the first reaction for S135: AgB3PbF12

Its self-consistent runs, the preliminary ones and those for corrections included. Energies and band edges depend on the cutoff and k-points, and different programs and functionals share no zero
| Program | Functional | Cutoff (eV) | Cell | Å³/atom | k-points | Energy (eV) | Pressure (GPa) | Largest force (eV/Å) |
| --- | --- | --- | --- | --- | --- | --- | --- | --- |
| VASP | r2scan+rvv10 (spin) | 500 | Ag4B4F16 | 11.825 | 10 | −209.75626 |  | 0.1112 |
| VASP | r2scan+rvv10 | 600 | Ag4B4F16 | 11.425 | 6 | −209.84286 | −0.030 | 0.0117 |
| VASP | r2scan+rvv10 | 600 | Ag4B4F16 | 11.425 | 24 | −209.84324 | −0.037 | 0.0128 |
| VASP | r2scan+rvv10 (spin) | 500 | Pb1B2F8 | 12.347 | 13 | −125.56427 |  | 0.0981 |
| VASP | r2scan+rvv10 | 600 | Pb1B2F8 | 11.825 | 12 | −125.56887 | 0.038 | 0.0182 |
| VASP | r2scan+rvv10 | 600 | Pb1B2F8 | 11.825 | 55 | −125.56881 | 0.003 | 0.0193 |
| VASP | r2scan+rvv10 (spin) | 500 | Ag2F2O4 | 12.610 | 18 | −70.26610 |  | 0.4608 |
| VASP | r2scan+rvv10 | 600 | Ag2F2O4 | 12.578 | 18 | −70.37771 | −0.042 | 0.0185 |
| VASP | r2scan+rvv10 | 600 | Ag2F2O4 | 12.578 | 66 | −70.37767 | −0.079 | 0.0155 |
| VASP | r2scan+rvv10 | 600 | Ag2F2O4 | 12.578 | 65 | −70.37766 | −0.049 | 0.0161 |
| VASP | r2scan+rvv10 (spin) | 500 | B4O8F12 | 15.142 | 6 | −154.68712 |  | 2.2239 |
| VASP | r2scan+rvv10 (spin) | 600 | B4O8F12 | 12.819 | 6 | −155.24695 | 0.079 | 0.0395 |
| VASP | r2scan+rvv10 (spin) | 600 | B4O8F12 | 12.902 | 6 | −155.25080 | −0.010 | 0.0172 |
| VASP | r2scan+rvv10 | 500 | B4O8F12 | 12.902 | 8 | −153.33336 |  | 1.2485 |
| VASP | r2scan+rvv10 (spin) | 500 | B4O8F12 | 12.902 | 8 | −155.24580 |  | 0.0867 |
| VASP | r2scan+rvv10 (spin) | 500 | B4O8F12 | 12.902 | 8 | −156.42274 |  | 1.6321 |
| VASP | r2scan+rvv10 (spin) | 500 | B4O8F12 | 12.902 | 8 | −155.24698 |  | 0.0878 |
| VASP | r2scan+rvv10 (spin) | 500 | B4O8F12 | 12.902 | 8 | −153.33335 |  | 1.2482 |
| VASP | r2scan+rvv10 (spin) | 500 | B4O8F12 | 12.902 | 8 | −156.41441 |  | 1.6256 |
| VASP | r2scan+rvv10 (spin) | 600 | B4O8F12 | 13.363 | 6 | −157.34773 | −0.039 | 0.0254 |
| VASP | r2scan+rvv10 (spin) | 500 | B4O8F12 | 13.363 | 20 | −157.28382 |  | 0.0980 |
| VASP | r2scan+rvv10 (spin) | 500 | B4O8F12 | 13.363 | 20 | −157.33802 |  | 0.0814 |
| VASP | r2scan+rvv10 (spin) | 500 | B4O8F12 | 13.363 | 20 | −157.32104 |  | 0.0810 |
| VASP | r2scan+rvv10 (spin) | 500 | B4O8F12 | 13.363 | 20 | −157.28382 |  | 0.0976 |
| VASP | r2scan+rvv10 (spin) | 600 | B4O8F12 | 13.363 | 26 | −157.29201 | −0.015 | 0.0840 |
| VASP | r2scan+rvv10 (spin) | 500 | B4O8F12 | 16.663 | 6 | −154.53579 |  | 1.9151 |
| VASP | r2scan+rvv10 (spin) | 600 | B4O8F12 | 12.899 | 6 | −155.24842 | −0.048 | 0.0366 |
| VASP | r2scan+rvv10 (spin) | 600 | B4O8F12 | 12.907 | 6 | −155.25077 | 0.025 | 0.0165 |
| VASP | r2scan+rvv10 | 500 | B4O8F12 | 12.907 | 8 | −153.33861 |  | 1.2494 |
| VASP | r2scan+rvv10 (spin) | 500 | B4O8F12 | 12.907 | 8 | −155.25043 |  | 0.0848 |
| VASP | r2scan+rvv10 (spin) | 500 | B4O8F12 | 12.907 | 8 | −156.42123 |  | 1.6404 |
| VASP | r2scan+rvv10 (spin) | 500 | B4O8F12 | 12.907 | 8 | −155.25220 |  | 0.0847 |
| VASP | r2scan+rvv10 (spin) | 500 | B4O8F12 | 12.907 | 8 | −153.33860 |  | 1.2490 |
| VASP | r2scan+rvv10 (spin) | 500 | B4O8F12 | 12.907 | 8 | −156.41234 |  | 1.6331 |
| VASP | r2scan+rvv10 (spin) | 600 | B4O8F12 | 13.343 | 6 | −157.34773 | 0.109 | 0.0355 |
| VASP | r2scan+rvv10 (spin) | 500 | B4O8F12 | 16.663 | 17 | −154.53095 |  | 1.9151 |
| VASP | r2scan+rvv10 (spin) | 500 | B4O8F12 | 16.663 | 17 | −155.20769 |  | 2.6691 |
| VASP | r2scan+rvv10 (spin) | 500 | B4O8F12 | 16.663 | 17 | −154.53137 |  | 1.9152 |
| VASP | r2scan+rvv10 (spin) | 500 | B4O8F12 | 16.663 | 17 | −153.07417 |  | 0.3341 |
| VASP | r2scan+rvv10 (spin) | 500 | B4O8F12 | 13.343 | 20 | −157.28287 |  | 0.1090 |
| VASP | r2scan+rvv10 (spin) | 500 | B4O8F12 | 13.343 | 20 | −157.33703 |  | 0.1087 |
| VASP | r2scan+rvv10 (spin) | 500 | B4O8F12 | 13.343 | 20 | −157.32010 |  | 0.1102 |
| VASP | r2scan+rvv10 (spin) | 500 | B4O8F12 | 13.343 | 20 | −155.36183 |  | 0.1131 |
| VASP | r2scan+rvv10 (spin) | 500 | B4O8F12 | 13.343 | 20 | −157.30011 |  | 0.1095 |
| VASP | r2scan+rvv10 (spin) | 600 | B4O8F12 | 13.343 | 22 | −157.29190 | 0.070 | 0.0895 |
| VASP | r2scan+rvv10 (spin) | 500 | Pb12B4F36 | 16.252 | 5 | −940.65370 |  | 0.0825 |
| VASP | r2scan+rvv10 | 600 | Pb12B4F36 | 15.496 | 4 | −940.77317 | 0.021 | 0.0076 |
| VASP | r2scan+rvv10 | 600 | Pb12B4F36 | 15.496 | 11 | −940.77340 | −0.008 | 0.0095 |
